# Excerpts of the DFT runs: HfMo3F22

Calculated with VASP (r²SCAN+rVV10).

The nominal charges in HfMo3F22 are Hf +4, Mo +6 and F -1.

VASP, the last line of OSZICAR for every state that had DFT:
polymorph S1, state S1, 52 atoms: 1 F= -.53137412E+03 E0= -.53137412E+03  d E =-.883781E-15
    E0 / atoms = -531.37412 / 52 = -10.21873 eV
polymorph S2, state S2, 52 atoms: 1 F= -.53136374E+03 E0= -.53136374E+03  d E =-.912952E-35
    E0 / atoms = -531.36374 / 52 = -10.21853 eV
polymorph S3, state S3, 52 atoms: 1 F= -.53136319E+03 E0= -.53136319E+03  d E =-.144090E-36
    E0 / atoms = -531.36319 / 52 = -10.21852 eV
polymorph F1, state F1-1, 52 atoms: 1 F= -.53124985E+03 E0= -.53124985E+03  d E =-.415125E-13
    E0 / atoms = -531.24985 / 52 = -10.21634 eV
polymorph S15, state S15, 52 atoms: 1 F= -.53120491E+03 E0= -.53120491E+03  d E =-.947468E-33
    E0 / atoms = -531.20491 / 52 = -10.21548 eV
polymorph S5, state S5, 52 atoms: 1 F= -.53119509E+03 E0= -.53119509E+03  d E =-.485098E-36
    E0 / atoms = -531.19509 / 52 = -10.21529 eV
polymorph S14, state S14, 52 atoms: 1 F= -.53119423E+03 E0= -.53119423E+03  d E =-.374051E-12
    E0 / atoms = -531.19423 / 52 = -10.21527 eV
polymorph S16, state S16, 52 atoms: 1 F= -.53115663E+03 E0= -.53115663E+03  d E =-.337248E-55
    E0 / atoms = -531.15663 / 52 = -10.21455 eV
polymorph S45, state S45, 52 atoms: 1 F= -.53105002E+03 E0= -.53105002E+03  d E =-.846234E-14
    E0 / atoms = -531.05002 / 52 = -10.21250 eV
polymorph S64, state S64, 52 atoms: 1 F= -.53100327E+03 E0= -.53100327E+03  d E =-.649372E-24
    E0 / atoms = -531.00327 / 52 = -10.21160 eV
polymorph S65, state S65, 52 atoms: 1 F= -.53100207E+03 E0= -.53100207E+03  d E =-.655456E-36
    E0 / atoms = -531.00207 / 52 = -10.21158 eV
polymorph S254, state S254, 52 atoms: 1 F= -.53077163E+03 E0= -.53077163E+03  d E =-.817378E-38
    E0 / atoms = -530.77163 / 52 = -10.20715 eV
polymorph S231, state S231, 52 atoms: 1 F= -.53077088E+03 E0= -.53077088E+03  d E =-.714805E-46
    E0 / atoms = -530.77088 / 52 = -10.20713 eV
polymorph S291, state S291, 52 atoms: 1 F= -.53071733E+03 E0= -.53071733E+03  d E =-.250639E-46
    E0 / atoms = -530.71733 / 52 = -10.20610 eV
polymorph S290, state S290, 52 atoms: 1 F= -.53070465E+03 E0= -.53070465E+03  d E =-.405777E-41
    E0 / atoms = -530.70465 / 52 = -10.20586 eV
polymorph F1, state F1-SQS, 52 atoms: 1 F= -.52887900E+03 E0= -.52887900E+03  d E =-.308022E-12
    E0 / atoms = -528.87900 / 52 = -10.17075 eV

VASP's OSZICAR for state S2:
       N       E                     dE             d eps       ncg     rms          rms(c)
DAV:   1    -0.531560512424E+03   -0.53156E+03   -0.10854E+01  8214   0.203E+01    0.518E+01
DAV:   2    -0.531358563680E+03    0.20195E+00   -0.70678E-01  9184   0.744E+00    0.343E+01
DAV:   3    -0.531391422829E+03   -0.32859E-01   -0.39830E-01  9390   0.329E+00    0.264E+00
DAV:   4    -0.531366645481E+03    0.24777E-01   -0.93753E-02 10256   0.248E+00    0.629E-01
DAV:   5    -0.531363863938E+03    0.27815E-02   -0.13070E-02  9960   0.670E-01    0.570E-01
DAV:   6    -0.531363825619E+03    0.38319E-04   -0.19913E-03  9864   0.218E-01    0.121E-01
DAV:   7    -0.531363771031E+03    0.54587E-04   -0.12324E-04  7088   0.990E-02    0.294E-02
DAV:   8    -0.531363752921E+03    0.18110E-04   -0.84597E-05  6544   0.410E-02    0.173E-02
DAV:   9    -0.531363737564E+03    0.15357E-04   -0.17072E-05  4056   0.216E-02
   1 F= -.53136374E+03 E0= -.53136374E+03  d E =-.912952E-35

VASP's OUTCAR for state S2, positions and forces, with the atoms in the order F F F F F F F F F F F F F F F F F F F F F F F F F F F F F F F F F F F F F F F F F F F F Mo Mo Mo Mo Mo Mo Hf Hf:
 POSITION                                       TOTAL-FORCE (eV/Angst)
 -----------------------------------------------------------------------------------
      2.32489      2.57675      7.63713         0.001282      0.010419      0.007385
      0.58064      4.15241      4.45424        -0.003379      0.003378     -0.002065
      0.07824      7.25345      0.95816         0.001960     -0.003959      0.008076
      2.27665     -1.78676      4.58593         0.004883      0.011153      0.007050
      4.80278      8.85933      5.12191        -0.004254      0.000557      0.011979
      3.32016      1.84744     10.26169         0.000744     -0.015280     -0.007807
      4.85774      5.18269     11.28992        -0.010050      0.007414      0.000380
      3.07468      7.99655      2.91536        -0.003721      0.003748     -0.007575
      0.83879      1.43479      5.55719        -0.002685     -0.012008     -0.008435
      3.26161     10.62914      2.06307         0.007278      0.001378     -0.000959
      2.36300     -2.71815      9.59151        -0.011588     -0.002396      0.000278
      0.73839     -0.02142      1.21778         0.005954      0.002037      0.000787
      0.76358      2.72731      0.36238         0.009440     -0.006779      0.000171
      2.58675      3.35011      2.50570        -0.004667     -0.001951      0.000887
      4.80221     -1.35129      9.25761         0.002959     -0.002678      0.003366
      0.54053      8.45922      7.59259        -0.000312      0.003831      0.002396
      0.79649      5.73770      8.68062         0.000633     -0.008681     -0.007297
      3.30823      7.28034      8.07031         0.003273     -0.000447     -0.010026
      3.26895     -0.57860     11.16877         0.001916      0.001486     -0.000759
      0.53628      0.66176     10.70391        -0.001554      0.001110     -0.007710
      4.78633      6.48073      6.09628        -0.000484      0.010822      0.008357
      2.53000      7.69462      5.65538         0.004777     -0.002824     -0.001498
      2.54922     -0.08690      8.73626         0.004013     -0.002324      0.008814
      4.79501      1.03757      8.25406        -0.007639     -0.002374      0.014685
      3.36040     -2.48077      7.05736        -0.005064     -0.009426     -0.006830
      3.24297      1.03943      0.79156         0.004345     -0.000972      0.002228
      2.30237      6.06301      1.38905        -0.001741      0.013547      0.008850
      0.82875      6.87441      3.39814         0.008060      0.002737     -0.014173
      0.07363     -0.54003      4.07092        -0.000297     -0.005508     -0.001538
      2.31622      0.63356      3.58400        -0.000592      0.000796      0.007072
      2.35567      8.48926      0.48325        -0.000701     -0.000719     -0.001859
      0.82366      9.26319      2.39361        -0.002042     -0.002111     -0.003581
      0.81992     -0.94431      6.53200         0.004823     -0.002371     -0.013258
      3.09270      0.21946      5.99879        -0.002523      0.000658      0.001054
      0.82920      3.28645      9.60562         0.004839      0.002242     -0.003100
      3.03567      4.56046      9.14944         0.002969      0.001121     -0.001660
      4.82787      2.17433      2.97404        -0.000563      0.009944      0.006482
      3.34308      2.95025      4.95483         0.003044     -0.002149     -0.011103
      0.03767      3.76695      7.20164         0.003564     -0.005378      0.004035
      2.28328      4.96802      6.70021        -0.002698     -0.000545      0.009592
      4.78964      4.62399      2.04130        -0.001851     -0.001136      0.006125
      3.30253      5.33838      4.01277        -0.001968     -0.010905     -0.006025
      4.88417      7.93107     10.43517        -0.006204     -0.001721     -0.001770
      2.37922      6.87064     10.86136        -0.004548      0.001442     -0.001293
      4.04980      8.08131      6.59870         0.000238      0.002697     -0.007358
      4.04649      0.25562      9.72806        -0.000914      0.021433     -0.007300
      1.57315     -0.16700      5.05505        -0.001074      0.000607      0.007854
      1.57723      7.65506      1.92357         0.000406     -0.015106      0.007240
      1.54748      4.14907      8.16329        -0.000174      0.001726     -0.006124
      4.07682      3.76400      3.48792         0.000394      0.005592      0.006840
      1.53282     -3.32716     11.16967         0.000219      0.023332     -0.010784
      4.08934     11.23726      0.48331         0.001273     -0.025459      0.009903
 -----------------------------------------------------------------------------------
    total drift:                                0.002272      0.004459      0.003237
